# More states and competing phases in DFT: Na8Li7Ga7Cu8Br30

DFT here is VASP in r²SCAN+rVV10.

NaGaBr4, as DFT relaxed it:
Pnma; a 13.679, b 7.418, c 7.332, α 90.0, β 90.0, γ 90.0
Na 4c 0.154 0.750 0.548
Ga 4c 0.899 0.750 0.702
Br 4c 0.038 0.750 0.884
Br 4c 0.948 0.750 0.395
Br 8d 0.299 0.500 0.735
Na has 6 Br at 2.93–3.04 Å; Ga has 4 Br at 2.32–2.35 Å.

The relaxation of NaGaBr4 on the coarser k-mesh, printed by the script:
step   energy/eV  volume/Å³  force/(eV/Å)  pressure/GPa  cycles
   1  -295.96281    791.128        0.1281        -0.432      21
   2  -296.01134    775.406        0.1365        -0.259      10
   3   -296.0536    758.025        0.0791        -0.112      10
   4  -296.06585    740.705        0.0145          0.06      12
   5  -296.06682    744.003        0.0058         0.012      11

VASP's OSZICAR for NaGaBr4, on the final 3×3×2 k-mesh:
       N       E                     dE             d eps       ncg     rms          rms(c)
DAV:   1    -0.296184670853E+03   -0.29618E+03   -0.47257E+00  2336   0.119E+01    0.548E+00
DAV:   2    -0.296113540471E+03    0.71130E-01   -0.37600E-01  2824   0.644E+00    0.340E+00
DAV:   3    -0.296119092981E+03   -0.55525E-02   -0.17134E-01  3000   0.172E+00    0.249E+00
DAV:   4    -0.296119738426E+03   -0.64545E-03   -0.14752E-02  3576   0.349E-01    0.299E+00
DAV:   5    -0.296117491250E+03    0.22472E-02   -0.97869E-03  3048   0.772E-01    0.239E+00
DAV:   6    -0.296115924859E+03    0.15664E-02   -0.49107E-03  3752   0.188E-01    0.148E+00
DAV:   7    -0.296115664333E+03    0.26053E-03   -0.24450E-04  3176   0.697E-02    0.135E+00
DAV:   8    -0.296114698182E+03    0.96615E-03   -0.52268E-04  2976   0.116E-01    0.829E-01
DAV:   9    -0.296114155213E+03    0.54297E-03   -0.49776E-04  3016   0.762E-02    0.387E-01
DAV:  10    -0.296114381789E+03   -0.22658E-03   -0.43775E-05  2664   0.400E-02    0.535E-01
DAV:  11    -0.296113406643E+03    0.97515E-03   -0.15564E-04  2832   0.839E-02    0.285E-01
DAV:  12    -0.296114026758E+03   -0.62011E-03   -0.49663E-05  2448   0.465E-02    0.259E-01
DAV:  13    -0.296113866419E+03    0.16034E-03   -0.55426E-06  1792   0.155E-02    0.135E-01
DAV:  14    -0.296113769140E+03    0.97279E-04   -0.82104E-06  1792   0.930E-03    0.599E-02
DAV:  15    -0.296113725198E+03    0.43942E-04   -0.32803E-06  1792   0.878E-03    0.261E-02
DAV:  16    -0.296113706160E+03    0.19038E-04   -0.20109E-06  1784   0.729E-03    0.127E-02
DAV:  17    -0.296113701017E+03    0.51434E-05   -0.12812E-06  1752   0.736E-03
   1 F= -.29611370E+03 E0= -.29611370E+03  d E =-.504175E-13

GaCu7, as DFT relaxed it:
Fm-3m; a 7.193, b 7.193, c 7.193, α 90.0, β 90.0, γ 90.0
Ga 4a 0.000 0.000 0.000
Cu 24d 0.000 0.250 0.750
Cu 4b 0.500 0.000 0.000
Ga has 12 neighbours at 2.54 Å; Cu has 12 neighbours at 2.54 Å.

The relaxation of GaCu7 on the coarser k-mesh, printed by the script:
step  energy/eV  volume/Å³  force/(eV/Å)  pressure/GPa  cycles
   1  -85.35617     94.721             0        -2.762      27
   2  -85.37074     93.023             0         0.119      12

VASP's OSZICAR for GaCu7, on the final 8×8×8 k-mesh:
       N       E                     dE             d eps       ncg     rms          rms(c)
DAV:   1    -0.860082642024E+02   -0.86008E+02   -0.50250E+00  4328   0.343E+01    0.104E+01
DAV:   2    -0.856407191783E+02    0.36755E+00   -0.69828E+00  3832   0.514E+01    0.728E+00
DAV:   3    -0.852499495229E+02    0.39077E+00   -0.13640E+00  3880   0.327E+01    0.197E+00
DAV:   4    -0.852598745145E+02   -0.99250E-02   -0.25223E-01  4768   0.689E+00    0.220E+00
DAV:   5    -0.852659503961E+02   -0.60759E-02   -0.55191E-02  4344   0.195E+00    0.291E+00
DAV:   6    -0.852668136252E+02   -0.86323E-03   -0.11087E-02  4576   0.154E+00    0.224E+00
DAV:   7    -0.852681864879E+02   -0.13729E-02   -0.44798E-03  4428   0.790E-01    0.150E+00
DAV:   8    -0.852672472277E+02    0.93926E-03   -0.34576E-03  4080   0.978E-01    0.162E+00
DAV:   9    -0.852672093744E+02    0.37853E-04   -0.24176E-04  5128   0.995E-02    0.147E+00
DAV:  10    -0.852671960971E+02    0.13277E-04   -0.43756E-05  4096   0.149E-01    0.133E+00
DAV:  11    -0.852668820428E+02    0.31405E-03   -0.75755E-05  4080   0.133E-01    0.688E-01
DAV:  12    -0.852667445269E+02    0.13752E-03   -0.44169E-05  4264   0.780E-02    0.330E-01
DAV:  13    -0.852667251886E+02    0.19338E-04   -0.69105E-06  3688   0.289E-02    0.281E-01
DAV:  14    -0.852666799800E+02    0.45209E-04   -0.20840E-05  3992   0.711E-02    0.113E-01
DAV:  15    -0.852666617674E+02    0.18213E-04   -0.71613E-06  3704   0.184E-02    0.182E-02
DAV:  16    -0.852666622440E+02   -0.47660E-06   -0.90943E-07  2496   0.126E-02
   1 F= -.85266662E+02 E0= -.85260461E+02  d E =-.124031E-01

LiGaBr4, as DFT relaxed it:
P21/c; a 7.384, b 6.768, c 13.464, α 90.0, β 92.9, γ 90.0
Li 4e 0.149 0.010 0.373
Ga 4e 0.298 0.178 0.600
Br 4e 0.686 0.828 0.055
Br 4e 0.188 0.646 0.067
Br 4e 0.063 0.172 0.187
Br 4e 0.432 0.817 0.304
Li has 6 Br at 2.63–2.86 Å; Ga has 4 Br at 2.32–2.37 Å.

The relaxation of LiGaBr4 on the coarser k-mesh, printed by the script:
step   energy/eV  volume/Å³  force/(eV/Å)  pressure/GPa  cycles
   1  -298.42206    728.435        0.0675        -0.481      26
   2  -298.48276    713.949        0.0764        -0.346      10
   3  -298.55145     695.09        0.0672        -0.171      12
   4  -298.58329    678.593        0.0328        -0.017      13
   5  -298.57853    665.744        0.0524         0.087      12
   6  -298.59054    672.068        0.0243         0.002      10

VASP's OSZICAR for LiGaBr4, on the final 4×3×2 k-mesh:
       N       E                     dE             d eps       ncg     rms          rms(c)
DAV:   1    -0.298685363038E+03   -0.29869E+03   -0.49290E+00  3408   0.124E+01    0.600E+00
DAV:   2    -0.298619532148E+03    0.65831E-01   -0.33303E-01  4152   0.591E+00    0.372E+00
DAV:   3    -0.298626958431E+03   -0.74263E-02   -0.17103E-01  4096   0.186E+00    0.238E+00
DAV:   4    -0.298627870755E+03   -0.91232E-03   -0.17042E-02  5280   0.379E-01    0.244E+00
DAV:   5    -0.298627964812E+03   -0.94057E-04   -0.66374E-04  4472   0.154E-01    0.262E+00
DAV:   6    -0.298628745646E+03   -0.78083E-03   -0.41613E-02  4104   0.102E+00    0.269E+00
DAV:   7    -0.298626229301E+03    0.25163E-02   -0.13603E-02  4216   0.506E-01    0.194E+00
DAV:   8    -0.298626032767E+03    0.19653E-03   -0.99160E-04  5256   0.956E-02    0.191E+00
DAV:   9    -0.298625955196E+03    0.77572E-04   -0.88576E-05  3880   0.379E-02    0.180E+00
DAV:  10    -0.298622571463E+03    0.33837E-02   -0.36253E-03  4104   0.360E-01    0.832E-01
DAV:  11    -0.298621778656E+03    0.79281E-03   -0.37617E-03  4248   0.199E-01    0.481E-01
DAV:  12    -0.298621635849E+03    0.14281E-03   -0.37201E-04  4792   0.912E-02    0.423E-01
DAV:  13    -0.298621564104E+03    0.71744E-04   -0.34446E-05  3168   0.269E-02    0.405E-01
DAV:  14    -0.298621491604E+03    0.72501E-04   -0.85880E-06  2784   0.395E-02    0.434E-01
DAV:  15    -0.298620848109E+03    0.64349E-03   -0.10087E-04  3432   0.731E-02    0.767E-01
DAV:  16    -0.298620916319E+03   -0.68210E-04   -0.10082E-04  4296   0.830E-02    0.540E-01
DAV:  17    -0.298621064374E+03   -0.14805E-03   -0.94309E-05  4416   0.680E-02    0.330E-01
DAV:  18    -0.298621241364E+03   -0.17699E-03   -0.44473E-05  3712   0.434E-02    0.140E-01
DAV:  19    -0.298621303709E+03   -0.62345E-04   -0.33205E-05  3248   0.254E-02    0.474E-02
DAV:  20    -0.298621338967E+03   -0.35258E-04   -0.14446E-05  2696   0.144E-02    0.162E-02
DAV:  21    -0.298621361436E+03   -0.22469E-04   -0.41791E-06  2256   0.120E-02    0.337E-02
DAV:  22    -0.298621344641E+03    0.16795E-04   -0.10387E-06  2272   0.806E-03    0.194E-02
DAV:  23    -0.298621331630E+03    0.13011E-04   -0.54652E-07  2160   0.451E-03    0.908E-03
DAV:  24    -0.298621331288E+03    0.34135E-06   -0.19322E-07  2088   0.465E-03
   1 F= -.29862133E+03 E0= -.29862133E+03  d E =-.101395E-15

GaCu8, as DFT relaxed it:
I4/mmm; a 7.600, b 7.600, c 3.611, α 90.0, β 90.0, γ 90.0
Ga 2a 0.000 0.000 0.000
Cu 8h 0.168 0.168 0.500
Cu 8i 0.000 0.335 0.000
Ga has 12 neighbours at 2.55 Å; Cu has 12 neighbours at 2.50–2.55 Å.

The relaxation of GaCu8 on the coarser k-mesh, printed by the script:
step  energy/eV  volume/Å³  force/(eV/Å)  pressure/GPa  cycles
   1  -95.77367    106.101        0.0829        -2.673      32
   2  -95.79076    104.286        0.0024         0.043      12

VASP's OSZICAR for GaCu8, on the final 10×6×6 k-mesh:
       N       E                     dE             d eps       ncg     rms          rms(c)
DAV:   1    -0.966729789528E+02   -0.96673E+02   -0.50517E+00 17418   0.408E+01    0.112E+01
DAV:   2    -0.962202570057E+02    0.45272E+00   -0.61425E+00 14696   0.699E+01    0.846E+00
DAV:   3    -0.957937357267E+02    0.42652E+00   -0.17289E+00 14604   0.422E+01    0.256E+00
DAV:   4    -0.957705996398E+02    0.23136E-01   -0.35313E-01 16064   0.125E+01    0.212E+00
DAV:   5    -0.957875234965E+02   -0.16924E-01   -0.16654E-01 17473   0.414E+00    0.213E+00
DAV:   6    -0.957905737098E+02   -0.30502E-02   -0.20567E-02 22136   0.632E-01    0.248E+00
DAV:   7    -0.957938287675E+02   -0.32551E-02   -0.14382E-02 16480   0.318E+00    0.273E+00
DAV:   8    -0.958009275106E+02   -0.70987E-02   -0.14343E-02 17408   0.182E+00    0.346E+00
DAV:   9    -0.958007972284E+02    0.13028E-03   -0.36891E-03 18022   0.498E-01    0.342E+00
DAV:  10    -0.957983903206E+02    0.24069E-02   -0.26092E-03 16070   0.857E-01    0.365E+00
DAV:  11    -0.958003099793E+02   -0.19197E-02   -0.15045E-03 15040   0.587E-01    0.388E+00
DAV:  12    -0.957981239649E+02    0.21860E-02   -0.53445E-04 14944   0.318E-01    0.339E+00
DAV:  13    -0.957970749562E+02    0.10490E-02   -0.16373E-04 16664   0.164E-01    0.314E+00
DAV:  14    -0.957902262724E+02    0.68487E-02   -0.12744E-02 14712   0.190E+00    0.108E+00
DAV:  15    -0.957899398861E+02    0.28639E-03   -0.35762E-03 22608   0.511E-01    0.106E+00
DAV:  16    -0.957901258763E+02   -0.18599E-03   -0.29324E-04 14648   0.232E-01    0.117E+00
DAV:  17    -0.957894445916E+02    0.68128E-03   -0.61220E-04 14558   0.478E-01    0.681E-01
DAV:  18    -0.957891015262E+02    0.34307E-03   -0.49163E-04 15352   0.346E-01    0.235E-01
DAV:  19    -0.957890771575E+02    0.24369E-04   -0.18787E-04 19416   0.934E-02    0.159E-01
DAV:  20    -0.957890563419E+02    0.20816E-04   -0.14236E-05 14472   0.562E-02    0.752E-02
DAV:  21    -0.957890410453E+02    0.15297E-04   -0.49072E-06  9182   0.302E-02    0.222E-02
DAV:  22    -0.957890345510E+02    0.64942E-05   -0.24301E-06  8765   0.241E-02    0.530E-03
DAV:  23    -0.957890361137E+02   -0.15627E-05   -0.76671E-07  7405   0.660E-03
   1 F= -.95789036E+02 E0= -.95780118E+02  d E =-.178362E-01

Na4LiBr5, as DFT relaxed it:
R-3m; a 4.093, b 4.093, c 50.438, α 90.0, β 90.0, γ 120.0
Na 6c 0.333 0.667 0.769
Na 6c 0.000 0.000 0.701
Li 3b 0.667 0.333 0.833
Br 6c 0.667 0.333 0.932
Br 3a 0.000 0.000 0.000
Br 6c 0.333 0.667 0.863
Na has 6 Br at 2.92–2.93 Å; Li has 6 Br at 2.80 Å.

The relaxation of Na4LiBr5 on the coarser k-mesh, printed by the script:
step   energy/eV  volume/Å³  force/(eV/Å)  pressure/GPa  cycles
   1  -100.42394    251.903        0.0424        -0.711      14
   2   -100.4402    246.899        0.0439        -0.239       8
   3   -100.4438    243.932         0.007         0.063      10

VASP's OSZICAR for Na4LiBr5, on the final 7×7×2 k-mesh:
       N       E                     dE             d eps       ncg     rms          rms(c)
DAV:   1    -0.100457972726E+03   -0.10046E+03   -0.14924E+00  3504   0.864E+00    0.140E+00
DAV:   2    -0.100452710492E+03    0.52622E-02   -0.12937E-01  3872   0.282E+00    0.847E-01
DAV:   3    -0.100446907168E+03    0.58033E-02   -0.21870E-02  4000   0.148E+00    0.132E-01
DAV:   4    -0.100446401072E+03    0.50610E-03   -0.59255E-03  3656   0.398E-01    0.727E-02
DAV:   5    -0.100445239128E+03    0.11619E-02   -0.79915E-04  4000   0.222E-01    0.391E-02
DAV:   6    -0.100445452263E+03   -0.21314E-03   -0.37629E-04  3424   0.849E-02    0.201E-02
DAV:   7    -0.100445449617E+03    0.26460E-05   -0.93370E-06  4000   0.280E-02
   1 F= -.10044545E+03 E0= -.10044545E+03  d E =-.117116E-10

Na5LiBr6, as DFT relaxed it:
C2/m; a 7.126, b 12.340, c 7.122, α 90.0, β 109.5, γ 90.0
Na 4h 0.500 0.669 0.500
Na 4g 0.500 0.834 0.000
Na 2d 0.500 0.000 0.500
Li 2a 0.000 0.000 0.000
Br 8j 0.243 0.838 0.245
Br 4i 0.241 0.000 0.758
Na has 6 Br at 2.90–3.01 Å; Li has 6 Br at 2.81–2.83 Å.

The relaxation of Na5LiBr6 on the coarser k-mesh, printed by the script:
step   energy/eV  volume/Å³  force/(eV/Å)  pressure/GPa  cycles
   1  -120.37248    305.212        0.0424        -0.721      11
   2  -120.39297    299.148        0.0424        -0.258       9
   3  -120.39797    295.226        0.0067         0.065      10

VASP's OSZICAR for Na5LiBr6, on the final 4×4×4 k-mesh:
       N       E                     dE             d eps       ncg     rms          rms(c)
DAV:   1    -0.120415922539E+03   -0.12042E+03   -0.16305E+00  2928   0.791E+00    0.142E+00
DAV:   2    -0.120406536542E+03    0.93860E-02   -0.89891E-02  3748   0.231E+00    0.863E-01
DAV:   3    -0.120400038053E+03    0.64985E-02   -0.38336E-02  3648   0.121E+00    0.153E-01
DAV:   4    -0.120399153224E+03    0.88483E-03   -0.17220E-03  3516   0.238E-01    0.895E-02
DAV:   5    -0.120398446488E+03    0.70674E-03   -0.53298E-04  3176   0.131E-01    0.145E-02
DAV:   6    -0.120398260706E+03    0.18578E-03   -0.25523E-05  3644   0.278E-02    0.504E-03
DAV:   7    -0.120398229176E+03    0.31530E-04   -0.11895E-06  2276   0.699E-03    0.199E-03
DAV:   8    -0.120398195623E+03    0.33553E-04   -0.57555E-07  1892   0.514E-03    0.717E-04
DAV:   9    -0.120398199866E+03   -0.42429E-05   -0.13917E-07  1808   0.299E-03    0.407E-04
DAV:  10    -0.120398198878E+03    0.98740E-06   -0.50079E-08  1764   0.183E-03
   1 F= -.12039820E+03 E0= -.12039820E+03  d E =-.372115E-18

GaCu11, as DFT relaxed it:
Cmmm; a 3.591, b 10.871, c 7.073, α 90.0, β 90.0, γ 90.0
Ga 2d 0.000 0.000 0.500
Cu 4i 0.500 0.167 0.000
Cu 4j 0.000 0.332 0.500
Cu 2a 0.000 0.000 0.000
Cu 8n 0.500 0.332 0.753
Cu 4l 0.500 0.000 0.246
Ga has 12 neighbours at 2.54–2.56 Å; Cu has 12 neighbours at 2.50–2.56 Å.

The relaxation of GaCu11 on the coarser k-mesh, printed by the script:
step   energy/eV  volume/Å³  force/(eV/Å)  pressure/GPa  cycles
   1   -127.3273    140.545        0.0638        -2.635      17
   2   -127.3527    138.211        0.0105        -0.052      14
   3  -127.35425    138.061        0.0041        -0.002      15

VASP's OSZICAR for GaCu11, on the final 10×6×5 k-mesh:
       N       E                     dE             d eps       ncg     rms          rms(c)
DAV:   1    -0.128096795453E+03   -0.12810E+03   -0.58935E+00 18028   0.220E+01    0.102E+01
DAV:   2    -0.127614069518E+03    0.48273E+00   -0.64594E+00 15984   0.295E+01    0.535E+00
DAV:   3    -0.127414013958E+03    0.20006E+00   -0.95492E-01 15960   0.142E+01    0.152E+00
DAV:   4    -0.127423137701E+03   -0.91237E-02   -0.10051E-01 21560   0.560E+00    0.195E+00
DAV:   5    -0.127424822210E+03   -0.16845E-02   -0.23121E-02 27152   0.108E+00    0.199E+00
DAV:   6    -0.127424384020E+03    0.43819E-03   -0.47892E-03 24876   0.868E-01    0.349E+00
DAV:   7    -0.127424298261E+03    0.85758E-04   -0.13396E-02 24872   0.178E+00    0.119E+00
DAV:   8    -0.127424023447E+03    0.27481E-03   -0.22850E-03 21724   0.801E-01    0.767E-01
DAV:   9    -0.127424288880E+03   -0.26543E-03   -0.50419E-04 22480   0.206E-01    0.143E+00
DAV:  10    -0.127423945892E+03    0.34299E-03   -0.37510E-04 19452   0.470E-01    0.695E-01
DAV:  11    -0.127423838882E+03    0.10701E-03   -0.19367E-04 20084   0.125E-01    0.299E-01
DAV:  12    -0.127423844674E+03   -0.57918E-05   -0.12683E-05 14204   0.327E-02    0.321E-01
DAV:  13    -0.127423865438E+03   -0.20764E-04   -0.23171E-06 10796   0.465E-02    0.405E-01
DAV:  14    -0.127423742255E+03    0.12318E-03   -0.10600E-05 12988   0.609E-02    0.178E-01
DAV:  15    -0.127423774051E+03   -0.31797E-04   -0.84696E-06 12772   0.573E-02    0.381E-02
DAV:  16    -0.127423776881E+03   -0.28295E-05   -0.54030E-06 11264   0.273E-02
   1 F= -.12742378E+03 E0= -.12741392E+03  d E =-.197185E-01
